# A search for hops corrected by DFT for S27: Fr3Pd5

Its self-consistent runs
| Program | Functional | Cutoff (eV) | Cell | Å³/atom | k-points | Energy (eV) | Pressure (GPa) | Largest force (eV/Å) |
| --- | --- | --- | --- | --- | --- | --- | --- | --- |
| VASP | r2scan+rvv10 | 600 | Fr24Pd40H1 | 34.921 | 14 | −2330.97083 | 0.018 | 0.5554 |
| VASP | r2scan+rvv10 | 600 | Fr24Pd40H1 | 34.921 | 14 | −2331.12539 | 0.093 | 0.3451 |
| VASP | r2scan+rvv10 | 600 | Fr24Pd40H1 | 34.921 | 14 | −2331.16889 | 0.201 | 0.1966 |
| VASP | r2scan+rvv10 | 600 | Fr24Pd40H1 | 34.921 | 14 | −2330.97124 | 0.019 | 0.4626 |
| VASP | r2scan+rvv10 | 600 | Fr24Pd40H1 | 34.921 | 14 | −2331.10448 | 0.107 | 0.2210 |
| VASP | r2scan+rvv10 | 600 | Fr24Pd40H1 | 34.921 | 14 | −2331.13626 | 0.190 | 0.0764 |
| VASP | r2scan+rvv10 | 600 | Fr24Pd40H1 | 34.921 | 14 | −2330.98606 | 0.032 | 0.4808 |
| VASP | r2scan+rvv10 | 600 | Fr24Pd40H1 | 34.921 | 14 | −2331.12114 | 0.119 | 0.1878 |
| VASP | r2scan+rvv10 | 600 | Fr24Pd40H1 | 34.921 | 14 | −2331.14343 | 0.192 | 0.0998 |
| VASP | r2scan+rvv10 | 600 | Fr24Pd40H1 | 34.921 | 14 | −2331.03536 | 0.058 | 0.4058 |
| VASP | r2scan+rvv10 | 600 | Fr24Pd40H1 | 34.921 | 14 | −2331.14551 | 0.121 | 0.2306 |
| VASP | r2scan+rvv10 | 600 | Fr24Pd40H1 | 34.921 | 14 | −2331.16711 | 0.192 | 0.0963 |
| VASP | r2scan+rvv10 | 600 | Fr24Pd40H1 | 34.921 | 14 | −2330.66170 | 0.128 | 0.2737 |
| VASP | r2scan+rvv10 | 600 | Fr24Pd40H1 | 34.921 | 14 | −2330.76028 | 0.166 | 0.0870 |
| VASP | r2scan+rvv10 | 600 | Fr24Pd40H1 | 34.921 | 14 | −2330.76421 | 0.164 | 0.5883 |
| VASP | r2scan+rvv10 | 600 | Fr24Pd40H1 | 34.921 | 14 | −2330.83006 | 0.231 | 0.3075 |
| VASP | r2scan+rvv10 | 600 | Fr24Pd40H1 | 34.921 | 14 | −2330.83434 | 0.271 | 0.3291 |
